# A search for the first reaction for F1-1: Y3Ga5B8O24

Its self-consistent runs, the preliminary ones and those for corrections included. Energies and band edges depend on the cutoff and k-points, and different programs and functionals share no zero
| Program | Functional | Cutoff (eV) | Cell | Å³/atom | k-points | Energy (eV) | Pressure (GPa) | Largest force (eV/Å) |
| --- | --- | --- | --- | --- | --- | --- | --- | --- |
| VASP | r2scan+rvv10 (spin) | 500 | Ga2B2O6 | 8.589 | 13 | −95.07110 |  | 0.0368 |
| VASP | r2scan+rvv10 | 600 | Ga2B2O6 | 8.534 | 10 | −95.09014 | 0.022 | 0.0010 |
| VASP | r2scan+rvv10 | 600 | Ga2B2O6 | 8.534 | 32 | −95.09107 | 0.050 | 0.0010 |
| VASP | r2scan+rvv10 (spin) | 500 | Y6B6O18 | 10.917 | 8 | −370.59619 |  | 0.0917 |
| VASP | r2scan+rvv10 | 600 | Y6B6O18 | 10.835 | 7 | −370.61299 | 0.035 | 0.0060 |
| VASP | r2scan+rvv10 | 600 | Y6B6O18 | 10.835 | 18 | −370.61460 | 0.039 | 0.0055 |
| VASP | r2scan+rvv10 (spin) | 500 | Al10O16 | 9.125 | 8 | −240.58110 |  | 0.3450 |
| VASP | r2scan+rvv10 (spin) | 600 | Al10O16 | 9.067 | 8 | −240.60409 | 0.069 | 0.0064 |
| VASP | r2scan+rvv10 | 500 | Al10O16 | 9.067 | 10 | −240.20848 |  | 0.4661 |
| VASP | r2scan+rvv10 (spin) | 500 | Al10O16 | 9.067 | 10 | −240.61186 |  | 0.0063 |
| VASP | r2scan+rvv10 (spin) | 500 | Al10O16 | 9.067 | 10 | −240.59540 |  | 0.0712 |
| VASP | r2scan+rvv10 (spin) | 500 | Al10O16 | 9.067 | 18 | −240.40146 |  | 0.2677 |
| VASP | r2scan+rvv10 (spin) | 600 | Al10O16 | 9.067 | 24 | −240.60616 | 0.078 | 0.0062 |
| VASP | r2scan+rvv10 (spin) | 500 | Al4O6 | 8.514 | 13 | −95.09788 |  | 0.0292 |
| VASP | r2scan+rvv10 | 600 | Al4O6 | 8.441 | 10 | −95.10422 | 0.030 | 0.0027 |
| VASP | r2scan+rvv10 | 600 | Al4O6 | 8.441 | 32 | −95.10554 | 0.064 | 0.0028 |
| VASP | r2scan+rvv10 (spin) | 500 | Al4O6 | 9.364 | 20 | −94.79500 |  | 0.0631 |
| VASP | r2scan+rvv10 | 600 | Al4O6 | 9.300 | 13 | −94.79479 | 0.026 | 0.0050 |
| VASP | r2scan+rvv10 | 600 | Al4O6 | 9.300 | 69 | −94.79680 | 0.010 | 0.0049 |
| VASP | r2scan+rvv10 (spin) | 500 | Al16O24 | 8.998 | 8 | −379.15759 |  | 0.0680 |
| VASP | r2scan+rvv10 | 600 | Al16O24 | 8.921 | 6 | −379.18509 | −0.019 | 0.0153 |
| VASP | r2scan+rvv10 | 600 | Al16O24 | 8.921 | 18 | −379.18873 | 0.033 | 0.0154 |
| VASP | r2scan+rvv10 (spin) | 500 | Ga4O6 | 10.505 | 20 | −99.73095 |  | 0.1002 |
| VASP | r2scan+rvv10 | 600 | Ga4O6 | 10.472 | 13 | −99.74657 | 0.013 | 0.0108 |
| VASP | r2scan+rvv10 | 600 | Ga4O6 | 10.472 | 58 | −99.75148 | 0.034 | 0.0107 |
| VASP | r2scan+rvv10 (spin) | 500 | Y1Al3B4O12 | 9.003 | 6 | −201.20833 |  | 0.0763 |
| VASP | r2scan+rvv10 | 600 | Y1Al3B4O12 | 8.923 | 6 | −201.23134 | 0.056 | 0.0053 |
| VASP | r2scan+rvv10 | 600 | Y1Al3B4O12 | 8.923 | 19 | −201.23169 | 0.027 | 0.0054 |
